# Phonon polaritons: NaZn2AsSe, polymorph F2-1

The nominal charges in NaZn2AsSe are Na +1, Zn +2, As -3 and Se -2.

Settings, polymorph F2-1 of NaZn2AsSe
Our DFT code, 500 eV, 0 K, no spin or spin–orbit coupling; structure and forces: r²SCAN+rVV10; field response: r²SCAN
not calculated: line widths, free carriers

Widest hyperbolic ranges of the undamped permittivity (a weak mode's narrow break can end one,
  so the unbroken band may be wider), polymorph F2-1 of NaZn2AsSe
cm⁻¹     µm
179–198  50.4–55.9
279–288  34.7–35.9
158–167  59.9–63.3

Surface polaritons: where the undamped ε rises through −1 at the top of its widest band under −1, from the diagonal entries only
x: 177 cm⁻¹ (of its highest band: 286)
y: 177 cm⁻¹ (of its highest band: 286)
z: 198 cm⁻¹ (of its highest band: 237)
a break under 0.5 cm⁻¹ doesn't end a band here, and crossings within 1 cm⁻¹ of a mode count only as the end of the widest
along z, 198 cm⁻¹ is only a weak mode's break; past breaks under 2 cm⁻¹ that band ends at 203 cm⁻¹
